# HSE06 under pressure for S4: Zr5Po4F12

Its self-consistent runs, the preliminary ones and those for corrections included. Energies and band edges depend on the program, functional, cutoff and k-points. A gap that is reported also takes in k-points off these meshes. Any trial strains, which set the cells' shapes, are among them. 4 more runs aren't shown, and the results use them. This build of our DFT code has its own zero of energy, so its totals and levels can't be compared with an earlier build's, and its gaps can differ too
| Program | Functional | Cutoff (eV) | Cell | Å³/atom | k-points | Energy (eV) | Band edges on its mesh (eV) | Pressure (GPa) | Largest force (eV/Å) |
| --- | --- | --- | --- | --- | --- | --- | --- | --- | --- |
| Our DFT code | r2scan+rvv10 | 500 | Zr10Po8F24 | 20.032 | 31 | −236.95208 | −4.3774 −3.7098 | −0.165 | 0.0024 |
| Our DFT code | r2scan+rvv10 | 500 | Zr10Po8F24 | 20.234 | 31 | −236.89258 | −4.4661 −3.6953 | −0.775 | 0.0019 |
| Our DFT code | r2scan+rvv10 | 500 | Zr10Po8F24 | 20.234 | 31 | −236.92642 | −4.3865 −3.7234 | −0.529 | 0.0017 |
| Our DFT code | r2scan+rvv10 | 500 | Zr10Po8F24 | 20.234 | 31 | −236.92475 | −4.3596 −3.7161 | −0.609 | 0.0017 |
| Our DFT code | r2scan+rvv10 | 500 | Zr10Po8F24 | 20.032 | 31 | −236.94962 | −4.3772 −3.7084 | −0.136 | 0.0013 |
| Our DFT code | r2scan+rvv10 | 500 | Zr10Po8F24 | 20.032 | 31 | −236.94358 | −4.3769 −3.7031 | −0.159 | 0.0012 |
| Our DFT code | r2scan+rvv10 | 500 | Zr10Po8F24 | 20.032 | 31 | −236.94926 | −4.3740 −3.7080 | −0.178 | 0.0011 |
| Our DFT code | r2scan+rvv10 | 500 | Zr10Po8F24 | 20.437 | 31 | −236.89258 | −4.4096 −3.7199 | −1.020 | 0.0024 |
| Our DFT code | r2scan+rvv10 | 500 | Zr10Po8F24 | 20.437 | 31 | −236.89254 | −4.4095 −3.7198 | −1.023 | 0.0022 |
| Our DFT code | hse06 | 500 | Zr10Po8F24 | 20.032 | 4 | −312.73264 | −4.4847 −3.5009 |  |  |
| Our DFT code | r2scan+rvv10 | 500 | Zr10Po8F24 | 20.032 | 18 | −236.94669 | −4.3744 −3.7139 |  |  |
| Our DFT code | r2scan+rvv10 | 500 | Zr10Po8F24 | 20.437 | 18 | −236.88743 | −4.4069 −3.7222 |  |  |
| Our DFT code | hse06 | 500 | Zr10Po8F24 | 20.032 | 4 | −312.73817 | −4.4745 −3.5138 |  |  |
| Our DFT code | hse06 | 500 | Zr10Po8F24 | 20.437 | 4 | −312.79059 | −4.5111 −3.5169 |  |  |
